# A swap for S1: Na2Cu4TeCl8

Its self-consistent runs, the preliminary ones and those for corrections included. Energies and band edges depend on the cutoff and k-points, and different programs and functionals share no zero. A gap that is reported also takes in k-points off these meshes
| Program | Functional | Cutoff (eV) | Cell | Å³/atom | k-points | Energy (eV) | Band edges on its mesh (eV) | Pressure (GPa) | Largest force (eV/Å) |
| --- | --- | --- | --- | --- | --- | --- | --- | --- | --- |
| Our DFT code | r2scan+rvv10 | 500 | Na4Cu8Te2Cl16 | 22.108 | 10 | −90334.57367 | 5.1806 6.8409 | 0.113 | 0.0312 |
| Our DFT code | r2scan+rvv10 | 500 | Na4Cu8Te2Cl16 | 22.200 | 10 | −90334.57576 | 5.1393 6.8029 | −0.009 | 0.0083 |
| Our DFT code | r2scan+rvv10 | 500 | Na4Cu8Te2Cl16 | 22.200 | 28 | −90334.57580 | 5.1514 6.8029 | −0.009 | 0.0083 |
| Our DFT code | r2scan+rvv10 | 500 | Na12Te6Cu24Cl48 | 22.200 | 3 | −271002.99440 |  | −0.006 | 0.0122 |
| Our DFT code | r2scan+rvv10 (spin) | 500 | Na12Te6Cu24Cl48 | 22.200 | 3 | −271003.08000 |  | 0.031 | 0.0964 |
| Our DFT code | r2scan+rvv10 (spin) | 500 | Na12Te6Cu24Cl48 | 22.200 | 3 | −271003.13962 |  | 0.039 | 0.0128 |
| Our DFT code | r2scan+rvv10 | 500 | Na4Cu8Te2Cl16 | 22.200 | 7 | −90334.57570 | 5.1337 6.8611 | −0.009 | 0.0083 |
| Our DFT code | r2scan+rvv10 | 500 | Na4Cu8Te2Cl16 | 22.200 | 10 | −90334.57576 | 5.1393 6.8029 |  |  |
| Our DFT code | r2scan+rvv10 | 500 | Na12Cu24Te6Cl48 | 22.200 | 3 | −271003.22706 | 5.2680 6.5004 | 0.015 | 0.0199 |
| Our DFT code | r2scan+rvv10 (spin) | 500 | Na12Cu24Te6Cl48 | 22.200 | 3 | −271003.22706 | 5.2680 6.5004 | 0.015 | 0.0199 |
| Our DFT code | r2scan+rvv10 | 500 | Na12Cu24Te6Cl48 | 22.200 | 3 | −271003.29762 | 5.2424 6.5884 | −0.152 | 0.0221 |
| Our DFT code | r2scan+rvv10 (spin) | 500 | Na12Cu24Te6Cl48 | 22.200 | 3 | −271003.29762 | 5.2424 6.5884 | −0.152 | 0.0221 |
| Our DFT code | r2scan+rvv10 | 500 | Na4Cu8Te2Cl16 | 22.200 | 15 | −90334.57576 | 5.1390 6.8160 | −0.009 | 0.0083 |
| Our DFT code | r2scan+rvv10 | 500 | Na12Cu24Te6Cl48 | 22.200 | 7 | −271003.29767 | 5.2423 6.5723 | −0.152 | 0.0216 |
| Our DFT code | r2scan+rvv10 | 500 | Na12Cu24Te6Cl48 | 22.200 | 7 | −271003.22702 | 5.2619 6.4937 | 0.015 | 0.0198 |
| Our DFT code | r2scan+rvv10 | 500 | Na12Cu24Te6Cl48 | 22.200 | 3 | −271003.71812 | 5.1307 6.7571 | −0.065 | 0.0121 |
| Our DFT code | r2scan+rvv10 | 500 | Na12Cu24Te6Cl48 | 22.200 | 7 | −271003.71811 | 5.1393 6.7477 | −0.065 | 0.0123 |
